# A search for the voltage window for S10: Rb9Ca5Sn4H27

Its self-consistent runs, the preliminary ones and those for corrections included. Energies and band edges depend on the cutoff and k-points, and different programs and functionals share no zero
| Program | Functional | Cutoff (eV) | Cell | Å³/atom | k-points | Energy (eV) | Pressure (GPa) | Largest force (eV/Å) |
| --- | --- | --- | --- | --- | --- | --- | --- | --- |
| VASP | r2scan+rvv10 (spin) | 500 | H2 | 11.780 | 30 | −6.81535 |  | 0.0908 |
| VASP | r2scan+rvv10 | 600 | H2 | 12.342 | 18 | −6.82594 | −0.005 | 0.0026 |
| VASP | r2scan+rvv10 | 600 | H2 | 92.853 | 18 | −6.81724 | 0.263 | 0.1970 |
| VASP | r2scan+rvv10 | 600 | H2 | 10.020 | 6 | −6.82759 | 0.105 | 0.0569 |
| VASP | r2scan+rvv10 | 600 | H2 | 15.795 | 22 | −6.82385 | 0.030 | 0.0083 |
| VASP | r2scan+rvv10 | 600 | H2 | 11.696 | 18 | −6.82570 | −0.004 | 0.0037 |
| VASP | r2scan+rvv10 (spin) | 500 | Ca4H8 | 11.866 | 12 | −82.35192 |  | 0.0374 |
| VASP | r2scan+rvv10 | 600 | Ca4H8 | 11.652 | 10 | −82.40991 | 0.017 | 0.0058 |
| VASP | r2scan+rvv10 | 600 | Ca4H8 | 11.652 | 36 | −82.40979 | −0.109 | 0.0057 |
| VASP | r2scan+rvv10 (spin) | 500 | Rb1H1 | 27.110 | 10 | −19.82730 |  | 0.0000 |
| VASP | r2scan+rvv10 | 600 | Rb1H1 | 26.405 | 8 | −19.82993 | 0.004 | 0.0000 |
| VASP | r2scan+rvv10 | 600 | Rb1H1 | 26.405 | 20 | −19.83082 | −0.021 | 0.0000 |
| VASP | r2scan+rvv10 (spin) | 500 | Rb2Sn2H2 | 30.813 | 11 | −88.75817 |  | 0.1620 |
| VASP | r2scan+rvv10 | 600 | Rb2Sn2H2 | 29.780 | 11 | −88.78996 | 0.002 | 0.0049 |
| VASP | r2scan+rvv10 | 600 | Rb2Sn2H2 | 29.780 | 40 | −88.83087 | −0.031 | 0.0279 |
| VASP | r2scan+rvv10 (spin) | 500 | H4 | 13.946 | 24 | −13.63070 |  | 0.0919 |
| VASP | r2scan+rvv10 | 600 | H4 | 11.518 | 16 | −13.65658 | 0.007 | 0.0061 |
| VASP | r2scan+rvv10 | 600 | H4 | 12.527 | 18 | −13.65718 | −0.003 | 0.0024 |
| VASP | r2scan+rvv10 | 600 | H4 | 12.527 | 80 | −13.65719 | −0.222 | 0.0023 |
| VASP | r2scan+rvv10 (spin) | 500 | Ca4H8 | 11.753 | 12 | −82.35565 |  | 0.0191 |
| VASP | r2scan+rvv10 | 600 | Ca4H8 | 11.653 | 10 | −82.40996 | −0.007 | 0.0045 |
| VASP | r2scan+rvv10 | 600 | Ca4H8 | 11.653 | 36 | −82.40974 | −0.120 | 0.0043 |
| VASP | r2scan+rvv10 (spin) | 500 | Li1H1 | 8.104 | 20 | −8.42751 |  | 0.0000 |
| VASP | r2scan+rvv10 | 600 | Li1H1 | 8.014 | 16 | −8.43561 | 0.008 | 0.0000 |
| VASP | r2scan+rvv10 | 600 | Li1H1 | 8.014 | 56 | −8.43626 | −0.307 | 0.0000 |
| VASP | r2scan+rvv10 (spin) | 500 | Rb16Sn16 | 42.200 | 3 | −654.99386 |  | 0.0472 |
| VASP | r2scan+rvv10 | 600 | Rb16Sn16 | 41.201 | 3 | −654.89719 | −0.029 | 0.0085 |
| VASP | r2scan+rvv10 | 600 | Rb16Sn16 | 41.201 | 5 | −655.07692 | −0.013 | 0.0304 |
